# Inelastic neutron scattering: Rb3SrCaCdCl9, polymorph S1114

The nominal charges in Rb3SrCaCdCl9 are Rb +1, Sr +2, Ca +2, Cd +2 and Cl -1.

Inelastic neutron scattering of polymorph S1114: peaks of a powder's coherent one-phonon spectrum at 20 K, from the learned potential's phonons, averaged over Q from 2 to 10 1/Å
A peak is a bin, 0.50 meV wide, that stands over three combined standard errors above the dip between it and any higher one. The search starts after the first bin that lies wholly above 0.1 THz, and at most the ten highest are listed.
| Energy (meV) | THz | S (fm² per meV and atom) | Standard error of S over ten batches of directions |
| --- | --- | --- | --- |
| 3.2 | 0.78 | 0.9630 | ±0.0092 |
| 4.2 | 1.02 | 0.8639 | ±0.0091 |
| 9.7 | 2.35 | 0.5094 | ±0.0038 |
| 11.7 | 2.83 | 0.5060 | ±0.0059 |
| 13.7 | 3.31 | 0.4862 | ±0.0036 |
| 24.2 | 5.84 | 0.1052 | ±0.0018 |
| 29.2 | 7.05 | 0.0991 | ±0.0014 |
| 31.1 | 7.53 | 0.0961 | ±0.0019 |
| 34.1 | 8.25 | 0.0913 | ±0.0013 |
| 35.1 | 8.50 | 0.0833 | ±0.0016 |

Limits and warnings
The bars cover the sampling alone. Incoherent scattering, absorption, scattering by several phonons and the modes' widths are left out, as is which Q and E an instrument can reach.
In S1114 55% of the rms force at 300 K isn't harmonic, so its values at that temperature and above are rough.
No separate long-range electric term is added to the phonons, so the splitting of longitudinal from transverse optical modes is missing at Γ and rough near it.
Neutrons are strongly absorbed by natural Cd, and that absorption is left out.
The scattering length of Cd is complex and depends on energy, and one real number is used for it.

Wall time and hardware
The phonons, the pair distributions and the neutron spectra together, in the learned potential, for S1114 (60 atoms in the cell): 37 s on one H100 and 20 CPU cores, both shared with up to five other calculations.
